# Thermal expansion and heat capacity: Ga2Sb5F21, polymorph S18

The nominal charges in Ga2Sb5F21 are Ga +3, Sb +3 and F -1.

Thermal expansion and heat capacity of polymorph S18, from harmonic phonons in the learned potential
| At 300 K | Value | Error bar | The bar covers |
| --- | --- | --- | --- |
| Volume expansion, first order (10⁻⁶/K) | 93.9 | ±2.9 | supercell, mesh and strain; the two theories |
| Volume expansion, quasi-harmonic over volume (10⁻⁶/K) | 96.8 | ±3.0 | the two theories; the fit's range |
| Grüneisen parameter, αBV/Cv | 0.70 | ±0.02 | supercell, mesh and strain; the two theories |
| Cp (J/(K mol of atoms)) | 21.41 | ±0.03 | supercell, mesh and strain; the expansion's bar |
| Vibrational entropy (J/(K mol of atoms)) | 27.93 | ±0.02 | supercell, mesh and strain |
| Static bulk modulus (GPa) | 16.7 | ±0.1 | supercell, mesh and strain |
| Bulk modulus, quasi-harmonic over volume (GPa) | 15.4 | ±0.2 | the fit's range |
| Cp (J/(g K)) | 0.523 | ±0.001 | supercell, mesh and strain; the expansion's bar |
| Debye temperature of the hot limit, from the mean square frequency (K) | 606 | not calculated | nothing |

Linear expansion of S18 at 300 K, to first order (10⁻⁶/K)
| Run | Along a | Along b | Along c | Least principal value | Middle | Greatest |
| --- | --- | --- | --- | --- | --- | --- |
| Main | 25.9 | 27.4 | 34.3 | 17.5 | 20.5 | 55.9 |
| Repeated with other settings | 27.5 | 25.9 | 33.5 | 14.7 | 22.0 | 57.0 |

Against temperature
| T (K) | Volume expansion, first order (10⁻⁶/K) | Volume expansion, quasi-harmonic over volume (10⁻⁶/K) | Cp, first order (J/(g K)) | Bulk modulus, quasi-harmonic over volume (GPa) |
| --- | --- | --- | --- | --- |
| 100 | 69.6 | 69.8 | 0.284 | 16.1 |
| 200 | 88.0 | 89.6 | 0.445 | 15.8 |
| 300 | 93.9 | 96.8 | 0.523 | 15.4 |
| 400 | 96.4 | 100.3 | 0.563 | 15.1 |

Sources of the error bar on the first-order volume expansion of S18, added in quadrature
| Source | Arithmetic | Change (10⁻⁶/K) |
| --- | --- | --- |
| supercell, mesh and strain | 93.69 − 93.94 | −0.25 |
| the two theories | 96.79 − 93.94 | 2.85 |

Limits and warnings
No bar covers anharmonicity beyond the quasi-harmonic level or the functional's error.
With the force constants interpolated between the supercell's own wave vectors, S18 has imaginary modes down to 0.55i THz, which are left out of any sum that meets them. At q = (0, 0, 1/2) in the conventional cell's reciprocal axes, interpolation gives 0.55i THz, and a supercell that holds that wave vector gives 0.23 THz. So that mode is an artefact of the interpolation. False softness tends to overstate the atoms' thermal motion, and makes other values that hang on the lowest modes less sure.
In S18 48% of the rms force at 600 K isn't harmonic, so its values at that temperature and above are rough.
For Sb in S18 43% of the rms force isn't harmonic at 300 K, so that element's motion is rough from there.
No separate long-range electric term is added to the phonons, so the splitting of longitudinal from transverse optical modes is missing at Γ and rough near it.
Values above room temperature assume that the phase survives.

Wall time and hardware
The relaxation and the phonons at rest, under strain and at each volume, with their tests, in the learned potential, for S18 (56 atoms in the cell): 151 s on one H100 and 20 CPU cores, both shared with up to five other calculations.
